# Searches of neighbouring compositions: MgGa2Ge20

DFT here is VASP in r²SCAN+rVV10. “The potential” is a learned interatomic potential.

The lowest states of the two searches for MgGaGe10, in the potential:
group  atoms  Å³/atom  meV/atom
Cm        24    22.68       0.0
P1        24    21.99       1.5
P1        48    22.44       1.7
P1        48    22.47       1.9
P1        24    22.55       2.1
Cm        24    22.55       2.4
P1        24    22.31       2.7
P1        24    22.29       3.4
P1        24    22.29       3.4
P1        48    22.32       3.7
P1        48    22.66       4.2
P1        48    22.32       5.0

The lowest of them:
Cm; a 7.994, b 24.221, c 6.874, α 90.0, β 125.1, γ 90.0
Mg 2a 0.773 0.000 0.185
Mg 2a 0.612 0.000 0.489
Ga 4b 0.655 0.906 0.910
Ge 4b 0.648 0.749 0.877
Ge 4b 0.522 0.748 0.128
Ge 4b 0.145 0.835 0.376
Ge 4b 0.025 0.834 0.632
Ge 4b 0.157 0.916 0.888
Ge 4b 0.039 0.922 0.144
Ge 2a 0.226 0.000 0.445
Ge 2a 0.043 0.000 0.648
Ge 4b 0.026 0.580 0.165
Ge 4b 0.151 0.669 0.376
Ge 4b 0.021 0.668 0.622
Mg has 5 or 9 neighbours at 2.63–3.02 Å; Ga has 4 neighbours at 2.43–2.75 Å; Ge has 4 or 5 neighbours at 2.42–2.98 Å.

The lowest states of the two searches for MgGaGe9, in the potential:
group  atoms  Å³/atom  meV/atom
P1        22    21.88       0.0
P1        22    21.89       1.4
P-1       22    21.91       3.1
P1        22    21.89       4.1
P1        22    21.99       7.7
Amm2      22    21.89       8.8
P1        22    22.09      25.7
P1        22    22.04      27.7
P1        22    22.02      28.2
P1        22    22.04      29.0
P1        22    22.05      29.3
P1        22    21.92      29.8

The lowest of them:
P1; a 5.689, b 5.707, c 15.006, α 92.0, β 98.6, γ 90.2
Mg 0.205 0.530 0.228
Mg 0.757 0.863 0.999
Ga 0.236 0.845 0.952
Ga 0.019 0.308 0.377
Ge 0.882 0.576 0.661
Ge 0.506 0.798 0.378
Ge 0.551 0.185 0.193
Ge 0.370 0.082 0.659
Ge 0.746 0.357 0.950
Ge 0.850 0.873 0.178
Ge 0.223 0.041 0.275
Ge 0.659 0.837 0.750
Ge 0.459 0.605 0.851
Ge 0.729 0.554 0.276
Ge 0.168 0.338 0.760
Ge 0.593 0.317 0.566
Ge 0.800 0.062 0.467
Ge 0.417 0.214 0.030
Ge 0.114 0.524 0.048
Ge 0.085 0.822 0.564
Ge 0.303 0.558 0.474
Ge 0.947 0.083 0.850
Mg has 9 neighbours at 2.67–2.99 Å; Ga has 5 or 6 neighbours at 2.43–2.94 Å; Ge has 4 to 6 neighbours at 2.43–2.99 Å.

The lowest states of the two searches for MgGaGe8, in the potential:
group  atoms  Å³/atom  meV/atom
P1        40    21.73       0.0
P1        40    21.72       0.1
P1        40    21.75       2.5
P1        40    21.72       3.0
P1        40    21.73       3.7
P1        60    21.81       4.2
P1        60    21.81       4.4
P1        40    21.72       4.7
P21       40    21.74       4.9
P1        60    21.82       5.1
P1        40    21.73       5.3
P1        40    21.74       5.4

The lowest of them:
P1; a 6.925, b 8.188, c 15.532, α 98.1, β 94.5, γ 90.2
Mg 0.479 0.526 0.565
Mg 0.968 0.608 0.563
Mg 0.450 0.108 0.556
Mg 0.979 0.027 0.569
Ga 0.201 0.390 0.415
Ga 0.742 0.215 0.724
Ga 0.209 0.890 0.415
Ga 0.671 0.827 0.576
Ge 0.958 0.530 0.992
Ge 0.989 0.578 0.152
Ge 0.333 0.584 0.205
Ge 0.355 0.628 0.366
Ge 0.698 0.653 0.419
Ge 0.769 0.309 0.572
Ge 0.083 0.726 0.781
Ge 0.113 0.767 0.941
Ge 0.459 0.784 0.993
Ge 0.487 0.322 0.151
Ge 0.831 0.343 0.203
Ge 0.859 0.391 0.362
Ge 0.162 0.326 0.573
Ge 0.240 0.460 0.730
Ge 0.590 0.476 0.779
Ge 0.612 0.522 0.939
Ge 0.961 0.031 0.995
Ge 0.991 0.077 0.155
Ge 0.337 0.085 0.206
Ge 0.357 0.132 0.367
Ge 0.707 0.156 0.415
Ge 0.738 0.714 0.724
Ge 0.086 0.221 0.780
Ge 0.115 0.264 0.941
Ge 0.459 0.283 0.992
Ge 0.489 0.822 0.153
Ge 0.834 0.842 0.207
Ge 0.860 0.886 0.368
Ge 0.283 0.817 0.575
Ge 0.252 0.957 0.731
Ge 0.596 0.980 0.782
Ge 0.617 0.021 0.942
Mg has 9 or 10 neighbours at 2.69–3.45 Å; Ga has 5 to 7 neighbours at 2.43–3.19 Å; Ge has 4 to 7 neighbours at 2.43–3.14 Å.

The lowest states of the two searches for MgGaGe7, in the potential:
group  atoms  Å³/atom  meV/atom
C2        18    21.71       0.0
P1        18    21.71       0.3
P1        18    21.72       2.0
P1        18    21.74       2.3
P1        18    21.75       2.4
C2        18    21.77       4.8
P-1       18    21.66      10.0
P1        18    21.72      10.4
Pm        18    21.68      13.2
P1        18    21.75      15.0
P1        18    21.76      16.7
P1        18    21.70      17.2

The lowest of them:
C2; a 8.090, b 8.071, c 11.998, α 90.0, β 93.9, γ 90.0
Mg 4c 0.336 0.441 0.646
Ga 4c 0.139 0.696 0.174
Ge 4c 0.096 0.186 0.701
Ge 4c 0.143 0.183 0.172
Ge 4c 0.097 0.699 0.699
Ge 4c 0.873 0.442 0.936
Ge 4c 0.635 0.437 0.053
Ge 4c 0.670 0.441 0.578
Ge 4c 0.980 0.440 0.601
Mg has 9 neighbours at 2.68–2.94 Å; Ga has 5 neighbours at 2.43–2.92 Å; Ge has 4 to 6 neighbours at 2.43–2.94 Å.

The lowest states of the two searches for MgGaGe6, in the potential:
group  atoms  Å³/atom  meV/atom
P1        48    21.69       0.0
P1        64    21.49       0.3
P1        64    21.52       3.7
P1        64    21.51       3.7
P1        64    21.51       4.0
P1        64    21.51       4.0
P1        48    21.70       7.1
P1        32    21.58       7.1
P1        48    21.67       8.0
P1        48    21.68       8.8
P1        48    21.73      12.2
P1        48    21.75      13.1

The lowest of them:
P1; a 5.646, b 11.251, c 16.517, α 85.0, β 85.0, γ 89.7
Mg 0.866 0.931 0.011
Mg 0.229 0.489 0.891
Mg 0.801 0.715 0.890
Mg 0.686 0.466 0.017
Mg 0.397 0.947 0.899
Mg 0.615 0.240 0.899
Ga 0.250 0.700 0.016
Ga 0.949 0.562 0.148
Ga 0.072 0.236 0.997
Ga 0.967 0.068 0.145
Ga 0.170 0.178 0.850
Ga 0.557 0.109 0.762
Ge 0.323 0.987 0.057
Ge 0.465 0.821 0.152
Ge 0.920 0.791 0.324
Ge 0.703 0.930 0.237
Ge 0.718 0.703 0.054
Ge 0.147 0.906 0.410
Ge 0.184 0.679 0.233
Ge 0.864 0.521 0.497
Ge 0.373 0.769 0.496
Ge 0.098 0.634 0.582
Ge 0.600 0.885 0.581
Ge 0.641 0.655 0.407
Ge 0.407 0.542 0.322
Ge 0.064 0.864 0.754
Ge 0.829 0.750 0.668
Ge 0.869 0.002 0.850
Ge 0.305 0.732 0.847
Ge 0.556 0.611 0.752
Ge 0.338 0.999 0.669
Ge 0.192 0.430 0.055
Ge 0.443 0.310 0.152
Ge 0.169 0.178 0.239
Ge 0.679 0.428 0.236
Ge 0.635 0.166 0.060
Ge 0.135 0.408 0.410
Ge 0.902 0.293 0.326
Ge 0.874 0.021 0.496
Ge 0.361 0.270 0.497
Ge 0.093 0.135 0.587
Ge 0.593 0.384 0.581
Ge 0.635 0.155 0.411
Ge 0.417 0.042 0.321
Ge 0.047 0.357 0.760
Ge 0.811 0.250 0.671
Ge 0.754 0.469 0.850
Ge 0.317 0.494 0.670
Mg has 8 to 10 neighbours at 2.68–3.55 Å; Ga has 5 to 12 neighbours at 2.44–3.60 Å; Ge has 4 to 7 neighbours at 2.43–3.20 Å.

The lowest states of the two searches for MgGa2Ge9, in the potential:
group  atoms  Å³/atom  meV/atom
Cm        24    22.11       0.0
Cm        24    22.09       0.1
Cm        24    22.16       3.1
Cm        24    22.12       5.7
Cm        24    22.16      12.8
Cm        24    22.19      13.3
P1        24    21.48      33.6
P1        24    21.48      33.7
P1        24    21.47      34.2
P1        24    21.42      34.3
P1        24    21.59      34.6
P1        24    21.49      34.7

The lowest of them:
Cm; a 33.885, b 4.000, c 7.905, α 90.0, β 97.9, γ 90.0
Mg 2a 0.565 0.000 0.889
Mg 2a 0.573 0.000 0.415
Ga 2a 0.517 0.500 0.239
Ga 2a 0.521 0.500 0.585
Ga 2a 0.638 0.500 0.955
Ga 2a 0.638 0.500 0.433
Ge 2a 0.894 0.000 0.849
Ge 2a 0.767 0.500 0.276
Ge 2a 0.807 0.500 0.555
Ge 2a 0.808 0.500 0.047
Ge 2a 0.933 0.500 0.378
Ge 2a 0.937 0.500 0.874
Ge 2a 0.976 0.500 0.157
Ge 2a 0.680 0.000 0.982
Ge 2a 0.980 0.500 0.646
Ge 2a 0.681 0.000 0.471
Ge 2a 0.721 0.000 0.752
Ge 2a 0.587 0.500 0.162
Ge 2a 0.725 0.000 0.252
Ge 2a 0.595 0.500 0.674
Ge 2a 0.849 0.000 0.580
Ge 2a 0.851 0.000 0.072
Ge 2a 0.891 0.000 0.353
Ge 2a 0.764 0.500 0.776
Mg has 9 or 10 neighbours at 2.89–3.32 Å; Ga has 6 neighbours at 2.45–3.17 Å; Ge has 4 or 7 neighbours at 2.43–2.96 Å.
